# The study of a defect for S11: Lu3B8Sb5O24

Its self-consistent runs, the preliminary ones and those for corrections included. Energies and band edges depend on the cutoff and k-points, and different programs and functionals share no zero. A gap that is reported also takes in k-points off these meshes
| Program | Functional | Cutoff (eV) | Cell | Å³/atom | k-points | Energy (eV) | Band edges on its mesh (eV) | Pressure (GPa) | Largest force (eV/Å) |
| --- | --- | --- | --- | --- | --- | --- | --- | --- | --- |
| Our DFT code | r2scan+rvv10 | 500 | Lu3Sb5B8O24 | 11.926 | 14 | −91634.54629 | 7.5419 11.6650 | −0.501 | 0.1521 |
| Our DFT code | r2scan+rvv10 | 500 | Lu3Sb5B8O24 | 11.877 | 14 | −91634.55394 | 7.6139 11.7328 | −0.002 | 0.0058 |
| Our DFT code | r2scan+rvv10 | 500 | Lu3Sb5B8O24 | 11.877 | 42 | −91634.55396 | 7.6107 11.7216 | −0.002 | 0.0058 |
| Our DFT code | r2scan (the frozen core as stored) | 500 | Lu3Sb5B8O24 | 11.877 | 14 | −91660.23991 | 7.6242 11.7837 | 1.092 | 0.0841 |
| Our DFT code | r2scan (the frozen core as stored) | 500 | Lu3Sb5B8O24 | 11.877 | 42 | −91660.23993 | 7.6209 11.7727 | 1.092 | 0.0841 |
| Our DFT code | r2scan (the frozen core as stored) | 500 | Lu3Sb5B8O24 | 11.877 | 42 | −91660.23993 | 7.6209 11.7727 |  |  |
| Our DFT code | hse06 (the frozen core as stored) | 500 | Lu3Sb5B8O24 | 11.877 | 7 | −91533.62215 | 7.0656 12.0483 |  |  |
| Our DFT code | r2scan (the frozen core as stored) | 500 | Lu3Sb5B8O24 | 11.877 | 23 | −91660.23988 | 7.6242 11.7855 | 1.092 | 0.0841 |
| VASP | r2scan | 420 | Lu3Sb5B8O24 | 11.877 | 23 | −543.18105 |  | −0.843 | 0.1047 |
| VASP | r2scan+rvv10 | 420 | Lu3Sb5B8O24 | 11.877 | 23 | −535.54865 |  | −1.916 | 0.1278 |
| Our DFT code | r2scan | 500 | Lu3Sb5B8O24 | 11.877 | 14 | −91660.21473 | 7.6264 11.7847 | 1.146 | 0.0688 |
| Our DFT code | r2scan | 500 | Lu3Sb5B8O24 | 11.877 | 42 | −91660.21475 | 7.6231 11.7736 | 1.146 | 0.0688 |
| Our DFT code | r2scan | 500 | Lu3Sb5B8O24 | 11.877 | 14 | −91660.21473 | 7.6264 11.7847 |  |  |
| VASP | r2scan+rvv10 | 420 | Lu3Sb5B8O24 | 11.877 | 23 | −535.54865 |  | −1.908 | 0.1277 |
| VASP | r2scan+rvv10 | 420 | B12 | 7.224 | 32 | −87.84934 |  | 0.041 | 0.0627 |
| VASP | r2scan+rvv10 | 420 | Bi2 | 36.734 | 85 | −116.42882 |  | −0.655 | 0.0733 |
| VASP | r2scan+rvv10 | 420 | Lu2 | 28.982 | 95 | −74.58162 |  | −0.490 | 0.0000 |
| VASP | r2scan+rvv10 | 420 | Sb2 | 31.584 | 111 | −51.07742 |  | −0.519 | 0.0882 |
| Our DFT code | r2scan+rvv10 (spin) | 500 | Sb8O12 | 16.799 | 12 | −58793.94120 | 7.6064 10.0882 | −1.236 | 0.1124 |
| Our DFT code | r2scan+rvv10 | 500 | Sb8O12 | 16.382 | 8 | −58793.97132 | 8.0032 10.3389 | −0.057 | 0.0185 |
| Our DFT code | r2scan+rvv10 | 500 | Sb8O12 | 16.382 | 33 | −58793.97208 | 8.0032 10.3389 | −0.057 | 0.0184 |
| Our DFT code | r2scan+rvv10 (spin) | 500 | Lu12B20O48 | 9.002 | 8 | −207427.07986 | 10.2258 16.0854 | −0.419 | 0.2210 |
| Our DFT code | r2scan+rvv10 | 500 | Lu12B20O48 | 8.969 | 8 | −207427.10918 | 10.3268 16.1523 | −0.007 | 0.0107 |
| Our DFT code | r2scan+rvv10 | 500 | Lu12B20O48 | 8.969 | 20 | −207427.10915 | 10.3296 16.1523 | −0.007 | 0.0107 |
| Our DFT code | r2scan+rvv10 (spin) | 500 | B3Sb1O6 | 11.191 | 30 | −10383.48810 | 4.5979 9.2056 | −0.908 | 0.1139 |
| Our DFT code | r2scan+rvv10 | 500 | B3Sb1O6 | 10.694 | 17 | −10383.53144 | 5.0204 9.5943 | −0.032 | 0.0287 |
| Our DFT code | r2scan+rvv10 | 500 | B3Sb1O6 | 10.694 | 115 | −10383.53145 | 5.0459 9.4850 | −0.032 | 0.0287 |
| Our DFT code | r2scan+rvv10 (spin) | 500 | Sb4O8 | 12.907 | 21 | −30532.59834 | 9.0230 11.8325 | −2.294 | 0.0652 |
| Our DFT code | r2scan+rvv10 | 500 | Sb4O8 | 12.659 | 17 | −30532.61807 | 9.3265 12.2441 | 0.031 | 0.0243 |
| Our DFT code | r2scan+rvv10 | 500 | Sb4O8 | 12.659 | 72 | −30532.61841 | 9.3379 12.2440 | 0.031 | 0.0241 |
| Our DFT code | r2scan+rvv10 (spin) | 500 | B12Bi4O24 | 8.831 | 10 | −65178.28588 | 8.5305 12.9925 | −1.301 | 0.1224 |
| Our DFT code | r2scan+rvv10 | 500 | B12Bi4O24 | 8.729 | 10 | −65178.31887 | 8.6764 13.3010 | 0.150 | 0.0270 |
| Our DFT code | r2scan+rvv10 | 500 | B12Bi4O24 | 8.729 | 36 | −65178.31883 | 8.7493 13.3010 | 0.150 | 0.0270 |

Its other runs
| Program | Run | Functional | Cutoff or basis | Atoms | k-mesh | Charge | Energy (eV) | Levels round the gap (eV) |
| --- | --- | --- | --- | --- | --- | --- | --- | --- |
| VASP | supercell | pbesol | 420 eV | 80 | one point |  | −623.24928 | 3.123 3.259 6.937 7.000 |
| VASP | supercell | pbesol | 420 eV | 80 | one point | +2 | −625.12965 | 3.376 3.434 5.878 6.915 |
| VASP | supercell | pbesol | 420 eV | 80 | one point | +2 | −625.22591 | 3.341 3.407 5.913 6.918 |
| VASP | supercell | pbesol | 420 eV | 80 | one point | +2 | −625.37401 | 3.289 3.376 6.000 6.843 |
| VASP | supercell | pbesol | 420 eV | 80 | one point |  | −616.73789 | 3.284 3.472 7.067 7.163 |
| VASP | supercell | pbesol | 420 eV | 80 | one point |  | −616.73928 | 3.276 3.471 7.056 7.181 |
| VASP | supercell | pbesol | 420 eV | 80 | one point |  | −616.74179 | 3.283 3.472 7.071 7.147 |
| VASP | supercell | pbesol | 420 eV | 80 | one point |  | −616.74088 | 3.281 3.477 7.060 7.164 |
| VASP | supercell | pbesol | 420 eV | 80 | one point |  | −616.74254 | 3.284 3.478 7.072 7.155 |
| VASP | supercell | pbesol | 420 eV | 80 | one point | -2 | −604.34611 | 3.410 5.434 6.803 7.154 |
| VASP | supercell | pbesol | 420 eV | 80 | one point | -2 | −604.13895 | 3.433 5.308 6.889 7.059 |
| VASP | supercell | pbesol | 420 eV | 80 | one point | -2 | −604.13401 | 3.439 5.326 6.900 7.060 |
| VASP | supercell | pbesol | 420 eV | 80 | one point | -2 | −604.35039 | 3.407 5.411 6.786 7.168 |
| VASP | supercell | pbesol | 420 eV | 80 | one point | -2 | −604.14012 | 3.434 5.305 6.894 7.057 |
| VASP | supercell | pbesol | 420 eV | 80 | one point | -4 | −593.40850 | 4.366 4.535 6.844 7.023 |
| VASP | supercell | pbesol | 420 eV | 80 | one point | -4 | −592.65692 | 4.597 5.502 6.801 6.944 |
| VASP | supercell | pbesol | 420 eV | 80 | one point | -4 | −592.65720 | 4.614 5.503 6.808 6.944 |
| VASP | supercell | pbesol | 420 eV | 80 | one point | -4 | −592.65823 | 4.599 5.500 6.806 6.936 |
| VASP | supercell | pbesol | 420 eV | 80 | one point | -4 | −592.65864 | 4.603 5.513 6.804 6.947 |
| VASP | supercell | pbesol | 420 eV | 80 | one point | -3 | −598.22147 | 4.844 5.037 6.970 7.045; 3.470 4.975 5.758 7.044 |
| VASP | supercell | pbesol | 420 eV | 80 | one point | -3 | −598.22490 | 4.826 5.017 6.967 7.047; 3.466 4.957 5.736 7.044 |
| VASP | supercell | pbesol | 420 eV | 80 | one point | -1 | −609.98893 | 3.449 6.255 6.986 7.117; 3.249 3.454 6.703 7.116 |
| VASP | supercell | pbesol | 420 eV | 80 | one point | -1 | −609.97905 | 3.400 5.911 7.022 7.120; 3.294 3.410 6.498 7.101 |
| VASP | supercell | pbesol | 420 eV | 80 | one point | -1 | −609.99112 | 3.447 6.281 6.992 7.118; 3.259 3.453 6.728 7.116 |
| VASP | supercell | pbesol | 420 eV | 80 | one point | +1 | −620.43641 | 3.280 3.895 6.941 7.131; 3.192 3.295 4.227 6.952 |
| VASP | supercell | pbesol | 420 eV | 80 | one point | +1 | −620.43867 | 3.262 3.822 6.982 7.154; 3.196 3.278 4.145 6.990 |
| VASP | supercell | pbesol | 420 eV | 80 | one point | +1 | −620.43408 | 3.277 3.910 6.931 7.127; 3.185 3.292 4.245 6.942 |
| VASP | supercell | r2scan+rvv10 | 420 eV | 80 | one point |  | −1071.13467 | 2.942 3.063 7.268 7.317 |
| VASP | supercell | r2scan+rvv10 | 420 eV | 80 | one point | +2 | −1094.29650 | 3.113 3.249 6.466 7.125 |
| VASP | supercell | r2scan+rvv10 | 420 eV | 80 | one point |  | −1085.56415 | 3.092 3.265 7.378 7.470 |
| VASP | supercell | r2scan+rvv10 | 420 eV | 80 | one point | -2 | −1072.84724 | 3.247 5.244 7.124 7.345 |
| VASP | supercell | r2scan+rvv10 | 420 eV | 80 | one point | -3 | −1066.98975 | 4.704 4.771 7.234 7.384; 3.323 4.899 6.016 7.328 |
| VASP | supercell | r2scan+rvv10 | 420 eV | 80 | one point | -1 | −1078.73549 | 3.257 6.110 7.217 7.403; 3.080 3.264 6.961 7.406 |
| VASP | supercell | r2scan+rvv10 | 420 eV | 80 | one point | +1 | −1089.21304 | 3.097 3.700 7.281 7.446; 3.026 3.114 4.466 7.294 |
